# Thermoelectric transport: NaZn2AsSe, polymorph F2-1

The nominal charges in NaZn2AsSe are Na +1, Zn +2, As -3 and Se -2.

Seebeck coefficient from the bands alone at 300 K, by net doping, for F2-1 with a gap of 1.47 eV, in μV/K (VASP, r²SCAN without spin–orbit coupling; BoltzTraP2; ± is the largest change with a tenth of the k-points left out)
| State | Carriers | 10¹⁸ per cm³ | 10¹⁹ | 10²⁰ | 10¹⁹, with the rate following the density of states |
| --- | --- | --- | --- | --- | --- |
| F2-1 | holes | +413 | +217 ± 11 | +77 | +197 |
| F2-1 | electrons | −272 | −97 ± 4 | −41 | −79 |

No power factor or zT
Neither is given for holes and electrons, since their scattering wasn't calculated.
